# Phonons of SnCl2 in DFT: V3Sn5ClO12

Calculated with VASP (r²SCAN+rVV10) and phonopy.

## The displacements

| Run | Atom | Displacement (Å) | Energy above the undisplaced cell (meV) | Restoring force over displacement (eV/Å²) | Electronic steps |
| --- | --- | --- | --- | --- | --- |
| 1 | Sn 1 | 0.0134 0.0148 0.0000 | 0.59 | 3.182 | 11 |
| 2 | Sn 1 | −0.0129 0.0000 0.0153 | 1.20 | 4.480 | 13 |
| 3 | Cl 17 | 0.0134 0.0148 0.0000 | 0.57 | 2.499 | 13 |
| 4 | Cl 17 | −0.0129 0.0000 0.0153 | −0.18 | 2.388 | 13 |
| 5 | Cl 21 | 0.0134 0.0148 0.0000 | 1.11 | 3.167 | 13 |
| 6 | Cl 21 | −0.0129 0.0000 0.0153 | 1.38 | 3.408 | 13 |
| 7 | Sn 1 | −0.0134 −0.0148 0.0000 | 0.70 | 3.220 | 14 |
| 8 | Sn 1 | 0.0129 0.0000 −0.0153 | 0.64 | 4.823 | 15 |
| 9 | Cl 17 | −0.0134 −0.0148 0.0000 | 0.44 | 2.527 | 13 |
| 10 | Cl 17 | 0.0129 0.0000 −0.0153 | 1.14 | 2.377 | 14 |
| 11 | Cl 21 | −0.0134 −0.0148 0.0000 | 0.14 | 3.069 | 13 |
| 12 | Cl 21 | 0.0129 0.0000 −0.0153 | −0.00 | 3.492 | 14 |

## The run that the report quotes

```
DAV:   9    -0.631177758473E+03    0.13576E-03   -0.31802E-05   832   0.310E-02    0.620E-03
DAV:  10    -0.631177709831E+03    0.48642E-04   -0.14141E-06   400   0.260E-02    0.282E-03
DAV:  11    -0.631177707487E+03    0.23438E-05   -0.96325E-07   400   0.182E-02    0.106E-03
DAV:  12    -0.631177704799E+03    0.26874E-05   -0.84878E-07   400   0.149E-02    0.596E-04
DAV:  13    -0.631177698462E+03    0.63378E-05   -0.74390E-07   400   0.137E-02    0.541E-04
DAV:  14    -0.631177700870E+03   -0.24080E-05   -0.63670E-07   400   0.119E-02    0.414E-04
DAV:  15    -0.631177700108E+03    0.76155E-06   -0.56173E-07   400   0.105E-02
   1 F= -.63117770E+03 E0= -.63117770E+03  d E =-.561294E-17
```

```
  FREE ENERGIE OF THE ION-ELECTRON SYSTEM (eV)
  ---------------------------------------------------
  free  energy   TOTEN  =      -631.17770011 eV

  energy  without entropy=     -631.17770011  energy(sigma->0) =     -631.17770011
 POSITION                                       TOTAL-FORCE (eV/Angst)
 -----------------------------------------------------------------------------------
      0.17876     14.06830      3.22651        -0.008733     -0.002268      0.041407
      0.17876      9.73960      3.22651        -0.005173      0.000227      0.038111
      0.17876      5.41089      3.22651        -0.005173     -0.000227      0.038111
     -7.64666      9.73960      3.22651        -0.008733      0.002268      0.041407
     -2.79329      5.41089      5.35991        -0.036026      0.000339     -0.075728
    -10.61871      9.73960      5.35991        -0.038958      0.000020     -0.071846
     -2.79329     14.06830      5.35991        -0.038958     -0.000020     -0.071846
     -2.79329      9.73960      5.35991        -0.036026     -0.000339     -0.075728
     -3.73395      5.41089      1.41754         0.002007     -0.003138     -0.041519
      4.09147      9.73960      1.41754        -0.008101      0.001176     -0.037794
     -3.73395     14.06830      1.41754        -0.008101     -0.001176     -0.037794
     -3.73395      9.73960      1.41754         0.002007      0.003138     -0.041519
     -0.17876      7.57524      6.06160         0.007395      0.000000     -0.036981
     -8.00418     11.90395      6.06160         0.005111      0.001527     -0.037337
     -8.00418      7.57524      6.06160         0.004962      0.000000     -0.035560
     -8.00418      3.24653      6.06160         0.005111     -0.001527     -0.037337
     -5.03213      7.57524      3.92820         0.035726      0.000000      0.078236
     -5.03213      3.24653      3.92820         0.037281     -0.002180      0.074547
      2.79329      7.57524      3.92820         0.036616     -0.000000      0.075708
     -5.03213     11.90395      3.92820         0.037281      0.002180      0.074547
     -1.11942      7.57524      0.71585         0.034253      0.000000     -0.076467
     -1.11942      3.24653      0.71585         0.036356      0.005956     -0.077430
     -1.11942     16.23266      0.71585         0.030525     -0.000000     -0.081382
     -1.11942     11.90395      0.71585         0.036356     -0.005956     -0.077430
     -6.70600      5.41089      8.57225        -0.039038     -0.000179      0.075579
     -6.70600      1.08218      8.57225        -0.039038      0.009766      0.063477
     -6.70600     14.06830      8.57225        -0.039038     -0.009766      0.063477
     -6.70600      9.73960      8.57225        -0.039038      0.000179      0.075579
     -4.09147      7.57524      7.87057         0.004749      0.000000      0.038696
     -4.09147      3.24653      7.87057         0.006491     -0.002416      0.037721
    -11.91689      7.57524      7.87057         0.035166     -0.000000     -0.019467
     -4.09147     11.90395      7.87057         0.006491      0.002416      0.037721
     -5.70401      7.57524      0.65196        -0.047321      0.000000      0.069607
      2.10852     11.90395      0.66726         0.002238     -0.001453     -0.011700
      2.10852      7.57524      0.66726         0.006899     -0.000000     -0.014290
      2.10852      3.24653      0.66726         0.002238      0.001453     -0.011700
     -9.93394     14.06830      8.62085        -0.001088      0.010546      0.017061
     -9.93394      9.73960      8.62085         0.010220      0.017094      0.019592
     -9.93394      5.41089      8.62085         0.010220     -0.017094      0.019592
     -2.10852      9.73960      8.62085        -0.001088     -0.010546      0.017061
     -6.02123      5.41089      5.31131        -0.002859      0.006338     -0.019772
      1.80419      9.73960      5.31131        -0.005437      0.003904     -0.017432
     -6.02123     14.06830      5.31131        -0.005437     -0.003904     -0.017432
     -6.02123      9.73960      5.31131        -0.002859     -0.006338     -0.019772
     -1.80419      7.57524      3.97680        -0.001827     -0.000000      0.015414
     -1.80419      3.24653      3.97680         0.005978     -0.001746      0.013664
     -9.62961      7.57524      3.97680         0.010393      0.000000      0.005278
     -1.80419     11.90395      3.97680         0.005978      0.001746      0.013664
 -----------------------------------------------------------------------------------
    total drift:                               -0.000413      0.000060      0.000045
```

## Frequencies at the wave vectors that the supercell holds, in THz

(−0.250, 0.500, 0.500): 0.88 0.88 1.35 1.35 1.47 1.47 1.62 1.62 2.05 2.05 2.19 2.19 2.61 2.61 2.73 2.73 3.39 3.39 3.77 3.77 4.29 4.29 4.61 4.61 4.83 4.83 5.00 5.00 5.22 5.22 6.03 6.03 6.44 6.44 7.10 7.10

(0.500, 0.000, 0.000): 0.98 0.98 1.18 1.18 1.49 1.49 1.90 1.90 2.08 2.08 2.35 2.35 2.75 2.75 2.78 2.78 3.50 3.50 3.77 3.77 4.35 4.35 4.56 4.56 4.61 4.61 4.80 4.80 4.94 4.94 5.82 5.82 6.58 6.58 6.69 6.69
